# Thermal expansion and heat capacity: Mg3TeI10, polymorph S3

The nominal charges in Mg3TeI10 are Mg +2, Te +4 and I -1.

Thermal expansion and heat capacity of polymorph S3, from harmonic phonons in the learned potential
| At 300 K | Value | Error bar | The bar covers |
| --- | --- | --- | --- |
| Volume expansion, first order (10⁻⁶/K) | 82.3 | ±2.5 | supercell, mesh and strain; the two theories |
| Grüneisen parameter, αBV/Cv | 1.11 | ±0.04 | supercell, mesh and strain; the two theories |
| Cp (J/(K mol of atoms)) | 24.94 | ±0.04 | supercell, mesh and strain; the expansion's bar |
| Vibrational entropy (J/(K mol of atoms)) | 47.02 | ±0.02 | supercell, mesh and strain |
| Static bulk modulus (GPa) | 15.1 | ±0.1 | supercell, mesh and strain |
| Cp (J/(g K)) | 0.238 | ±0.001 | supercell, mesh and strain; the expansion's bar |
| Debye temperature of the hot limit, from the mean square frequency (K) | 229 | not calculated | nothing |

Linear expansion of S3 at 300 K, to first order (10⁻⁶/K)
| Run | Along a | Along b | Along c | Least principal value | Middle | Greatest |
| --- | --- | --- | --- | --- | --- | --- |
| Main | 23.3 | 23.7 | 34.1 | 23.3 | 23.8 | 35.2 |
| Repeated with other settings | 23.4 | 23.3 | 35.8 | 23.3 | 23.4 | 37.0 |

Against temperature
| T (K) | Volume expansion, first order (10⁻⁶/K) | Volume expansion, quasi-harmonic over volume (10⁻⁶/K) | Cp, first order (J/(g K)) | Bulk modulus, quasi-harmonic over volume (GPa) |
| --- | --- | --- | --- | --- |
| 100 | 72.4 | 72.8 | 0.193 | 14.4 |
| 200 | 80.4 | 81.8 | 0.227 | 13.7 |
| 300 | 82.3 | none | 0.238 | none |
| 400 | 83.0 | none | 0.243 | none |
| 600 | 83.5 | none | 0.250 | none |

Sources of the error bar on the first-order volume expansion of S3, added in quadrature
| Source | Arithmetic | Change (10⁻⁶/K) |
| --- | --- | --- |
| supercell, mesh and strain | 83.68 − 82.28 | 1.40 |
| the two theories | (81.83 − 80.41) × 300/200 | 2.13 |

Limits and warnings
No bar covers anharmonicity beyond the quasi-harmonic level or the functional's error.
In S3 41% of the rms force at 600 K isn't harmonic, so its values at that temperature and above are rough.
No separate long-range electric term is added to the phonons, so the splitting of longitudinal from transverse optical modes is missing at Γ and rough near it.
Values above room temperature assume that the phase survives.

Wall time and hardware
The relaxation and the phonons at rest, under strain and at each volume, with their tests, in the learned potential, for S3 (28 atoms in the cell): 7 s on one H100 and 20 CPU cores, both shared with up to five other calculations.
